# A search for the first reaction for F1-8: Cs3MgZnNiF9

Its self-consistent runs, the preliminary ones and those for corrections included. Energies and band edges depend on the cutoff and k-points, and different programs and functionals share no zero
| Program | Functional | Cutoff (eV) | Cell | Å³/atom | k-points | Energy (eV) | Pressure (GPa) | Largest force (eV/Å) |
| --- | --- | --- | --- | --- | --- | --- | --- | --- |
| VASP | r2scan+rvv10 (spin) | 500 | Cs3Mg3F9 | 16.094 | 5 | −169.57015 |  | 0.0661 |
| VASP | r2scan+rvv10 | 600 | Cs3Mg3F9 | 15.730 | 4 | −169.55766 | −0.068 | 0.0032 |
| VASP | r2scan+rvv10 | 600 | Cs3Mg3F9 | 15.730 | 16 | −169.55748 | −0.017 | 0.0032 |
| VASP | r2scan+rvv10 (spin) | 500 | Cs2Ni2F6 | 17.634 | 9 | −120.29182 |  | 0.0283 |
| VASP | r2scan+rvv10 (spin) | 600 | Cs2Ni2F6 | 16.860 | 6 | −120.33778 | 0.087 | 0.0014 |
| VASP | r2scan+rvv10 | 500 | Cs2Ni2F6 | 16.860 | 9 | −116.00365 |  | 0.0495 |
| VASP | r2scan+rvv10 (spin) | 500 | Cs2Ni2F6 | 16.860 | 9 | −120.31412 |  | 0.0164 |
| VASP | r2scan+rvv10 (spin) | 500 | Cs2Ni2F6 | 16.860 | 9 | −120.29756 |  | 0.0174 |
| VASP | r2scan+rvv10 (spin) | 500 | Cs4Ni4F12 | 16.860 | 12 | −240.60492 |  | 0.0279 |
| VASP | r2scan+rvv10 (spin) | 500 | Cs2Ni2F6 | 16.860 | 12 | −120.31647 |  | 0.0155 |
| VASP | r2scan+rvv10 (spin) | 600 | Cs2Ni2F6 | 16.860 | 20 | −120.33827 | 0.107 | 0.0018 |
| VASP | r2scan+rvv10 (spin) | 500 | Cs3Zn3F9 | 16.471 | 5 | −172.07350 |  | 0.0624 |
| VASP | r2scan+rvv10 | 600 | Cs3Zn3F9 | 16.168 | 4 | −172.04168 | 0.020 | 0.0035 |
| VASP | r2scan+rvv10 | 600 | Cs3Zn3F9 | 16.168 | 16 | −172.04210 | 0.034 | 0.0036 |
| VASP | r2scan+rvv10 (spin) | 500 | Mg2F4 | 10.794 | 15 | −42.63151 |  | 0.0286 |
| VASP | r2scan+rvv10 | 600 | Mg2F4 | 10.663 | 12 | −42.62252 | −0.068 | 0.0003 |
| VASP | r2scan+rvv10 | 600 | Mg2F4 | 10.663 | 42 | −42.62253 | −0.066 | 0.0005 |
| VASP | r2scan+rvv10 (spin) | 500 | Cs2Ni1F4 | 18.238 | 9 | −95.23220 |  | 0.0278 |
| VASP | r2scan+rvv10 (spin) | 600 | Cs2Ni1F4 | 18.010 | 8 | −95.24961 | 0.093 | 0.0023 |
| VASP | r2scan+rvv10 | 500 | Cs2Ni1F4 | 18.010 | 9 | −93.73828 |  | 0.4612 |
| VASP | r2scan+rvv10 (spin) | 500 | Cs2Ni1F4 | 18.010 | 9 | −95.23767 |  | 0.0174 |
| VASP | r2scan+rvv10 (spin) | 500 | Cs4Ni2F8 | 18.010 | 12 | −190.59183 |  | 0.0221 |
| VASP | r2scan+rvv10 (spin) | 500 | Cs2Ni1F4 | 18.010 | 12 | −95.23608 |  | 0.0188 |
| VASP | r2scan+rvv10 (spin) | 500 | Cs4Ni2F8 | 18.010 | 6 | −190.44454 |  | 0.0108 |
| VASP | r2scan+rvv10 (spin) | 500 | Cs4Ni2F8 | 18.010 | 13 | −190.53342 |  | 0.0062 |
| VASP | r2scan+rvv10 (spin) | 500 | Cs2Ni1F4 | 18.010 | 14 | −95.23952 |  | 0.0191 |
| VASP | r2scan+rvv10 (spin) | 600 | Cs4Ni2F8 | 18.010 | 22 | −190.62544 | −0.275 | 0.0356 |
| VASP | r2scan+rvv10 (spin) | 500 | Cs8Zn6F20 | 18.261 | 6 | −414.40086 |  | 0.0733 |
| VASP | r2scan+rvv10 | 600 | Cs8Zn6F20 | 17.822 | 6 | −414.35885 | 0.003 | 0.0167 |
| VASP | r2scan+rvv10 | 600 | Cs8Zn6F20 | 17.822 | 15 | −414.35894 | 0.056 | 0.0169 |
| VASP | r2scan+rvv10 | 600 | O1H2 | 650.000 | 1 | −15.06425 | −0.002 | 0.0013 |
| VASP | r2scan+rvv10 | 600 | O1H2 | 650.000 | 1 | −15.06426 | −0.002 | 0.0012 |
| VASP | r2scan+rvv10 (spin) | 500 | H24O12 | 7.553 | 6 | −189.25167 |  | 0.1471 |
| VASP | r2scan+rvv10 | 600 | H24O12 | 7.623 | 6 | −189.36414 | 0.038 | 0.0126 |
| VASP | r2scan+rvv10 | 600 | H24O12 | 7.623 | 16 | −189.36346 | −0.243 | 0.0133 |
| VASP | r2scan+rvv10 (spin) | 500 | H24O12 | 7.799 | 6 | −189.14530 |  | 0.1302 |
| VASP | r2scan+rvv10 | 600 | H24O12 | 7.701 | 6 | −189.29033 | 0.054 | 0.0072 |
| VASP | r2scan+rvv10 | 600 | H24O12 | 7.701 | 18 | −189.29000 | −0.189 | 0.0077 |
| VASP | r2scan+rvv10 (spin) | 500 | H8O4 | 6.227 | 12 | −63.04217 |  | 0.1829 |
| VASP | r2scan+rvv10 | 600 | H8O4 | 6.065 | 12 | −63.09342 | 0.128 | 0.0228 |
| VASP | r2scan+rvv10 | 600 | H8O4 | 6.065 | 40 | −63.09322 | −0.156 | 0.0229 |
| VASP | r2scan+rvv10 (spin) | 500 | Cs7Mg6F19 | 17.073 | 4 | −374.34060 |  | 0.0885 |
| VASP | r2scan+rvv10 | 600 | Cs7Mg6F19 | 16.599 | 4 | −374.31665 | 0.082 | 0.0055 |
| VASP | r2scan+rvv10 | 600 | Cs7Mg6F19 | 16.599 | 18 | −374.32055 | 0.064 | 0.0054 |
| VASP | r2scan+rvv10 (spin) | 500 | Cs8Mg6F20 | 17.895 | 6 | −409.44500 |  | 0.1257 |
| VASP | r2scan+rvv10 | 600 | Cs8Mg6F20 | 17.417 | 6 | −409.43666 | 0.024 | 0.0056 |
| VASP | r2scan+rvv10 | 600 | Cs8Mg6F20 | 17.417 | 15 | −409.44080 | 0.031 | 0.0056 |
| VASP | r2scan+rvv10 (spin) | 500 | Zn4H32O16F8 | 8.510 | 6 | −340.76810 |  | 0.2527 |
| VASP | r2scan+rvv10 | 600 | Zn4H32O16F8 | 8.022 | 5 | −341.09263 | −0.016 | 0.0262 |
| VASP | r2scan+rvv10 | 600 | Zn4H32O16F8 | 8.022 | 15 | −341.09335 | −0.142 | 0.0264 |
| VASP | r2scan+rvv10 (spin) | 500 | Cs2H2F4 | 18.093 | 9 | −90.17901 |  | 0.0402 |
| VASP | r2scan+rvv10 | 600 | Cs2H2F4 | 17.734 | 6 | −90.16970 | 0.061 | 0.0395 |
| VASP | r2scan+rvv10 | 600 | Cs2H2F4 | 17.734 | 18 | −90.16969 | 0.033 | 0.0396 |
| VASP | r2scan+rvv10 (spin) | 500 | Cs14Mg8F30 | 19.018 | 4 | −662.77825 |  | 0.1108 |
| VASP | r2scan+rvv10 | 600 | Cs14Mg8F30 | 18.289 | 3 | −662.81537 | 0.041 | 0.0155 |
| VASP | r2scan+rvv10 | 600 | Cs14Mg8F30 | 18.289 | 11 | −662.82092 | 0.070 | 0.0144 |
| VASP | r2scan+rvv10 (spin) | 500 | Cs14Zn8F30 | 19.471 | 4 | −669.44991 |  | 0.2060 |
| VASP | r2scan+rvv10 | 600 | Cs14Zn8F30 | 18.689 | 3 | −669.49223 | 0.019 | 0.0203 |
| VASP | r2scan+rvv10 | 600 | Cs14Zn8F30 | 18.689 | 11 | −669.49422 | 0.059 | 0.0204 |
| VASP | r2scan+rvv10 (spin) | 500 | Ni2O2F2H2 | 8.634 | 20 | −61.52748 |  | 0.2020 |
| VASP | r2scan+rvv10 (spin) | 600 | Ni2O2F2H2 | 8.454 | 16 | −61.59583 | −0.080 | 0.0193 |
| VASP | r2scan+rvv10 | 500 | Ni2O2F2H2 | 8.454 | 18 | −58.60149 |  | 0.7448 |
| VASP | r2scan+rvv10 (spin) | 500 | Ni2O2F2H2 | 8.454 | 18 | −61.54236 |  | 0.0770 |
| VASP | r2scan+rvv10 (spin) | 500 | Ni2O2F2H2 | 8.454 | 18 | −61.60023 |  | 0.1524 |
| VASP | r2scan+rvv10 (spin) | 500 | Ni4O4F4H4 | 8.454 | 16 | −123.13025 |  | 0.1306 |
| VASP | r2scan+rvv10 (spin) | 500 | Ni2O2F2H2 | 8.454 | 22 | −61.54012 |  | 0.0772 |
| VASP | r2scan+rvv10 (spin) | 500 | Ni4O4F4H4 | 8.454 | 12 | −123.13785 |  | 0.1637 |
| VASP | r2scan+rvv10 (spin) | 500 | Ni4O4F4H4 | 8.454 | 12 | −123.15041 |  | 0.0764 |
| VASP | r2scan+rvv10 (spin) | 500 | Ni4O4F4H4 | 8.454 | 15 | −123.11873 |  | 0.1290 |
| VASP | r2scan+rvv10 (spin) | 500 | Ni2O2F2H2 | 8.454 | 23 | −61.54051 |  | 0.0776 |
| VASP | r2scan+rvv10 (spin) | 600 | Ni2O2F2H2 | 8.454 | 60 | −61.65347 | −0.366 | 0.1028 |
| VASP | r2scan+rvv10 (spin) | 500 | F2H4Ni1O2 | 7.860 | 24 | −56.47537 |  | 0.0346 |
| VASP | r2scan+rvv10 (spin) | 600 | F2H4Ni1O2 | 7.841 | 16 | −56.51411 | 0.009 | 0.0038 |
| VASP | r2scan+rvv10 | 500 | F2H4Ni1O2 | 7.841 | 24 | −54.44989 |  | 0.5525 |
| VASP | r2scan+rvv10 (spin) | 500 | F2H4Ni1O2 | 7.841 | 24 | −56.47491 |  | 0.0621 |
| VASP | r2scan+rvv10 (spin) | 500 | F4H8Ni2O4 | 7.841 | 14 | −112.95186 |  | 0.0644 |
| VASP | r2scan+rvv10 (spin) | 500 | F2H4Ni1O2 | 7.841 | 26 | −56.47524 |  | 0.0616 |
| VASP | r2scan+rvv10 (spin) | 600 | F2H4Ni1O2 | 7.841 | 89 | −56.51430 | −0.198 | 0.0037 |
